# Charges and bonding: CsPoF3, polymorph S3

Calculated with VASP (r²SCAN+rVV10, r²SCAN and HSE06).

The nominal charges in CsPoF3 are Cs +1, Po +2 and F -1.

Charges and bonding of CsPoF3 in polymorph S3
Structure: S3 (P1), 40 atoms
Method: Bader basins of the density in r²SCAN with rVV10, by critic2

Bader charges (e) and basin volumes (Å³), as each element's mean (± is the change with lighter settings and to HSE06, and at least 0.01)
Cs: +0.92 ± 0.01, nominal charge +1, volume 37.5, sites from +0.91 to +0.94
Po: +1.36 ± 0.03, nominal charge +2, volume 33.1, sites from -0.43 to +2.66
F: -0.76 ± 0.01, nominal charge -1, volume 17.6, sites from -0.80 to -0.72
Nominal charges are assumed with the formula, for every polymorph alike, and need not be this structure's oxidation states

Hirshfeld charges (e), as each element's mean
Cs +0.30, Po +0.50, F -0.27

Least density on the line between neighbours (e/Å³), as a mean, with their mean distance and the ELF there
Po–F: 0.64 at 2.13 Å, ELF 0.24
Po–Po: 0.23 at 3.26 Å, ELF 0.38
Cs–F: 0.08 at 3.11 Å, ELF 0.03
Cs–Po: 0.04 at 4.22 Å, ELF 0.03

Range of the smooth density's electrostatic energy at the nuclei, among each element's sites (eV; not core levels: no exchange, correlation or one-centre terms)
Cs 0.45, Po 3.16, F 1.04

Wall time and hardware
Rough PBE steps, only to start the orbitals (for the charges), in VASP at 600 eV, 40 atoms of S3 (P1), 8 k-points, 228 bands: 327 s on 16 CPU cores (AMD EPYC)
r²SCAN+rVV10, self-consistent (for the charges), in VASP at 600 eV, 40 atoms of S3 (P1), 8 k-points, 228 bands: 676 s on 16 CPU cores (AMD EPYC)
r²SCAN+rVV10, ELF of converged orbitals (for the charges), in VASP at 600 eV, 40 atoms of S3 (P1), 8 k-points, 228 bands: 17 s on 16 CPU cores (AMD EPYC)
Rough PBE steps, only to start the orbitals (for the charges' error bars), in VASP at 500 eV, 40 atoms of S3 (P1), 4 k-points, 228 bands: 102 s on 16 CPU cores (AMD EPYC)
r²SCAN, self-consistent (for the charges' error bars), in VASP at 500 eV, 40 atoms of S3 (P1), 4 k-points, 228 bands: 177 s on 16 CPU cores (AMD EPYC)
HSE06, self-consistent from converged r²SCAN orbitals (for the charges' error bars), in VASP at 500 eV, 40 atoms of S3 (P1), 4 k-points, 212 bands: 2384 s on 16 CPU cores (AMD EPYC)
Bader basins in critic2, 40 atoms of S3 (P1), grid 144×144×180: 15.1 s with 16 CPU threads (AMD EPYC)
Hirshfeld charges in critic2, 40 atoms of S3 (P1), grid 144×144×180: 31.2 s with 16 CPU threads (AMD EPYC)
